# A shear to the peak of the stress for S28: Li5H2NO2

Its self-consistent runs, the preliminary ones and those for corrections included. Energies and band edges depend on the cutoff and k-points, and different programs and functionals share no zero. A gap that is reported also takes in k-points off these meshes
| Program | Functional | Cutoff (eV) | Cell | Å³/atom | k-points | Energy (eV) | Band edges on its mesh (eV) | Pressure (GPa) | Largest force (eV/Å) |
| --- | --- | --- | --- | --- | --- | --- | --- | --- | --- |
| Our DFT code | r2scan+rvv10 | 500 | Li10O4N2H4 | 7.655 | 15 | −5173.94150 | 2.8401 7.1843 | 0.002 | 0.0029 |
| Our DFT code | r2scan+rvv10 | 500 | Li10O4N2H4 | 7.655 | 40 | −5173.94151 | 2.8401 7.1844 | 0.003 | 0.0030 |
| Our DFT code | r2scan+rvv10 | 500 | Li10O4N2H4 | 7.655 | 32 | −5173.93879 | 2.8399 7.1792 | 0.021 | 0.0019 |
| Our DFT code | r2scan+rvv10 | 500 | Li10O4N2H4 | 7.731 | 32 | −5173.93270 | 2.7461 7.0503 | −0.642 | 0.0007 |
| Our DFT code | r2scan+rvv10 | 500 | Li10O4N2H4 | 7.731 | 32 | −5173.93268 | 2.7469 7.0495 | −0.639 | 0.0010 |
| Our DFT code | r2scan+rvv10 | 500 | Li10O4N2H4 | 7.731 | 32 | −5173.93591 | 2.7839 6.9884 | −0.295 | 0.0014 |
| Our DFT code | r2scan+rvv10 | 500 | Li10O4N2H4 | 7.660 | 32 | −5173.93880 | 2.8367 7.1669 | −0.009 | 0.0020 |
| Our DFT code | r2scan+rvv10 | 500 | Li10O4N2H4 | 7.659 | 32 | −5173.93880 | 2.8375 7.1698 | 0.003 | 0.0010 |
| Our DFT code | r2scan+rvv10 | 500 | Li10O4N2H4 | 7.659 | 32 | −5173.93880 | 2.8371 7.1691 | −0.001 | 0.0013 |
| Our DFT code | r2scan+rvv10 | 500 | Li10O4N2H4 | 7.672 | 32 | −5173.90023 | 2.8305 7.0811 | 0.179 | 0.0013 |
| Our DFT code | r2scan+rvv10 | 500 | Li10O4N2H4 | 7.692 | 32 | −5173.90105 | 2.8167 7.0316 | 0.095 | 0.0012 |
| Our DFT code | r2scan+rvv10 | 500 | Li10O4N2H4 | 7.719 | 32 | −5173.90158 | 2.7977 6.9573 | 0.010 | 0.0006 |
| Our DFT code | r2scan+rvv10 | 500 | Li10O4N2H4 | 7.722 | 32 | −5173.90159 | 2.7961 6.9510 | −0.002 | 0.0018 |
| Our DFT code | r2scan+rvv10 | 500 | Li10O4N2H4 | 7.807 | 32 | −5173.83117 | 2.7297 6.5367 | 0.560 | 0.0016 |
| Our DFT code | r2scan+rvv10 | 500 | Li10O4N2H4 | 7.945 | 32 | −5173.84612 | 2.6241 6.2637 | 0.094 | 0.0008 |
| Our DFT code | r2scan+rvv10 | 500 | Li10O4N2H4 | 7.971 | 32 | −5173.84653 | 2.6047 6.2204 | 0.009 | 0.0011 |
| Our DFT code | r2scan+rvv10 | 500 | Li10O4N2H4 | 7.973 | 32 | −5173.84653 | 2.6019 6.2164 | −0.005 | 0.0008 |
| Our DFT code | r2scan+rvv10 | 500 | Li10O4N2H4 | 7.972 | 32 | −5173.84653 | 2.6025 6.2175 | 0.004 | 0.0015 |
| Our DFT code | r2scan+rvv10 | 500 | Li10O4N2H4 | 7.972 | 32 | −5173.84653 | 2.6022 6.2170 | −0.000 | 0.0006 |
| Our DFT code | r2scan+rvv10 | 500 | Li10O4N2H4 | 7.691 | 32 | −5173.92490 | 2.8163 7.0692 | −0.048 | 0.0014 |
| Our DFT code | r2scan+rvv10 | 500 | Li10O4N2H4 | 7.686 | 32 | −5173.92497 | 2.8201 7.0818 | −0.025 | 0.0010 |
| Our DFT code | r2scan+rvv10 | 500 | Li10O4N2H4 | 7.679 | 32 | −5173.92499 | 2.8248 7.0995 | 0.002 | 0.0011 |
| Our DFT code | r2scan+rvv10 | 500 | Li10O4N2H4 | 7.765 | 32 | −5173.86320 | 2.7652 6.7572 | 0.217 | 0.0010 |
| Our DFT code | r2scan+rvv10 | 500 | Li10O4N2H4 | 7.818 | 32 | −5173.86578 | 2.7253 6.6254 | 0.078 | 0.0021 |
| Our DFT code | r2scan+rvv10 | 500 | Li10O4N2H4 | 7.851 | 32 | −5173.86629 | 2.7002 6.5459 | 0.002 | 0.0009 |
| Our DFT code | r2scan+rvv10 | 500 | Li10O4N2H4 | 7.701 | 32 | −5173.91426 | 2.8104 7.0274 | −0.014 | 0.0008 |
| Our DFT code | r2scan+rvv10 | 500 | Li10O4N2H4 | 7.697 | 32 | −5173.91427 | 2.8128 7.0359 | 0.000 | 0.0012 |
| Our DFT code | r2scan+rvv10 | 500 | Li10O4N2H4 | 7.787 | 32 | −5173.88316 | 2.7483 6.7470 | −0.028 | 0.0018 |
| Our DFT code | r2scan+rvv10 | 500 | Li10O4N2H4 | 7.780 | 32 | −5173.88320 | 2.7540 6.7625 | −0.007 | 0.0020 |
| Our DFT code | r2scan+rvv10 | 500 | Li10O4N2H4 | 7.778 | 32 | −5173.88321 | 2.7552 6.7684 | 0.002 | 0.0016 |
